# A molecule's splitting by DFT for S99: Fr3Pd5

Its self-consistent runs, the preliminary ones and those for corrections included. Energies and band edges depend on the cutoff and k-points, and different programs and functionals share no zero. A gap that is reported also takes in k-points off these meshes
| Program | Functional | Cutoff (eV) | Cell | Å³/atom | k-points | Energy (eV) | Band edges on its mesh (eV) | Pressure (GPa) | Largest force (eV/Å) |
| --- | --- | --- | --- | --- | --- | --- | --- | --- | --- |
| Our DFT code | r2scan | 500 | Fr6Pd10 | 34.414 | 8 | −158203.85945 |  | 0.851 | 0.0658 |
| Our DFT code | r2scan | 500 | Fr6Pd10 | 34.414 | 24 | −158203.90923 |  | 0.752 | 0.0035 |
| Our DFT code | r2scan | 500 | Fr6Pd10 | 34.414 | 50 | −158203.89340 |  | 0.772 | 0.0142 |
| Our DFT code | r2scan | 500 | Fr6Pd10 | 84.120 | 10 | −158203.70468 |  | 0.188 | 0.0045 |
| Our DFT code | r2scan | 500 | O1H2 | 650.000 | 1 | −600.36901 | −7.5530 −0.3188 | −0.000 | 0.0027 |
| Our DFT code | r2scan | 500 | Fr12Pd20O1H2 | 76.910 | 4 | −317007.94241 |  | 0.186 | 0.3200 |
| Our DFT code | r2scan | 500 | Fr12Pd20 | 84.120 | 4 | −316407.48583 |  | 0.186 | 0.0485 |
| Our DFT code | r2scan | 500 | Fr12Pd20O1H2 | 76.910 | 4 | −317007.98650 |  | 0.162 | 0.4426 |
| Our DFT code | r2scan | 500 | Fr12Pd20O1H2 | 76.910 | 4 | −317008.03978 |  | 0.177 | 0.8195 |
| Our DFT code | r2scan | 500 | Fr12Pd20O1H2 | 76.910 | 4 | −317008.05105 |  | 0.200 | 0.1832 |
| Our DFT code | r2scan | 500 | Fr12Pd20O1H2 | 76.910 | 4 | −317008.06222 |  | 0.181 | 0.9907 |
| Our DFT code | r2scan | 500 | Fr12Pd20O1H2 | 76.910 | 4 | −317008.06975 |  | 0.187 | 0.1259 |
| Our DFT code | r2scan | 500 | Fr12Pd20O1H2 | 76.910 | 4 | −317008.07395 |  | 0.185 | 0.1264 |
| Our DFT code | r2scan | 500 | Fr12Pd20O1H2 | 76.910 | 4 | −317008.07307 |  | 0.175 | 0.7387 |
| Our DFT code | r2scan | 500 | Fr12Pd20O1H2 | 76.910 | 4 | −317008.07690 |  | 0.187 | 0.1318 |
| Our DFT code | r2scan | 500 | Fr12Pd20O1H2 | 76.910 | 4 | −317008.07793 |  | 0.183 | 0.1343 |
| Our DFT code | r2scan | 500 | Fr12Pd20O1H2 | 76.910 | 4 | −317008.07855 |  | 0.179 | 0.3438 |
| Our DFT code | r2scan | 500 | Fr12Pd20O1H2 | 76.910 | 4 | −317008.07947 |  | 0.184 | 0.1356 |
| Our DFT code | r2scan | 500 | Fr12Pd20O1H2 | 76.910 | 4 | −317008.07995 |  | 0.185 | 0.1356 |
| Our DFT code | r2scan | 500 | Fr12Pd20O1H2 | 76.910 | 4 | −317008.08043 |  | 0.186 | 0.1370 |
| Our DFT code | r2scan | 500 | Fr12Pd20O1H2 | 76.910 | 4 | −317008.08900 |  | 0.196 | 0.4234 |
| Our DFT code | r2scan | 500 | Fr12Pd20O1H2 | 76.910 | 4 | −317007.89365 |  | 0.182 | 0.2273 |
| Our DFT code | r2scan | 500 | Fr12Pd20O1H2 | 76.910 | 4 | −317007.90364 |  | 0.185 | 0.1238 |
| Our DFT code | r2scan | 500 | Fr12Pd20O1H2 | 76.910 | 4 | −317007.92056 |  | 0.181 | 0.1802 |
| Our DFT code | r2scan | 500 | Fr12Pd20O1H2 | 76.910 | 4 | −317007.93901 |  | 0.174 | 0.2374 |
| Our DFT code | r2scan | 500 | Fr12Pd20O1H2 | 76.910 | 4 | −317007.96085 |  | 0.168 | 0.2349 |
| Our DFT code | r2scan | 500 | Fr12Pd20O1H2 | 76.910 | 4 | −317007.97936 |  | 0.168 | 0.2479 |
| Our DFT code | r2scan | 500 | Fr12Pd20O1H2 | 76.910 | 4 | −317007.98765 |  | 0.161 | 0.1453 |
| Our DFT code | r2scan | 500 | Fr12Pd20O1H2 | 76.910 | 4 | −317008.01285 |  | 0.164 | 0.2664 |
| Our DFT code | r2scan | 500 | Fr12Pd20O1H2 | 76.910 | 4 | −317008.05705 |  | 0.154 | 0.1568 |
| Our DFT code | r2scan | 500 | Fr12Pd20O1H2 | 76.910 | 4 | −317008.11816 |  | 0.147 | 0.3466 |
| Our DFT code | r2scan | 500 | Fr12Pd20O1H2 | 76.910 | 4 | −317008.21337 |  | 0.144 | 0.2130 |
| Our DFT code | r2scan | 500 | Fr12Pd20O1H2 | 76.910 | 4 | −317008.32100 |  | 0.165 | 0.4099 |
| Our DFT code | r2scan | 500 | Fr12Pd20O1H2 | 76.910 | 4 | −317008.40895 |  | 0.193 | 0.2888 |
| Our DFT code | r2scan | 500 | Fr12Pd20O1H2 | 76.910 | 4 | −317008.43620 |  | 0.228 | 0.2522 |
| Our DFT code | r2scan | 500 | Fr12Pd20O1H2 | 76.910 | 4 | −317008.45436 |  | 0.228 | 0.2618 |
| Our DFT code | r2scan | 500 | Fr12Pd20O1H2 | 76.910 | 4 | −317008.02455 |  | 0.184 | 0.1817 |
| Our DFT code | r2scan | 500 | Fr12Pd20O1H2 | 76.910 | 4 | −317008.40882 |  | 0.240 | 0.3333 |
| Our DFT code | r2scan | 500 | Fr12Pd20O1H2 | 76.910 | 4 | −317008.37650 |  | 0.261 | 0.2131 |
| Our DFT code | r2scan | 500 | Fr12Pd20O1H2 | 76.910 | 4 | −317007.98351 |  | 0.167 | 0.2358 |
| Our DFT code | r2scan | 500 | Fr12Pd20O1H2 | 76.910 | 4 | −317008.49646 |  | 0.245 | 0.0672 |
| Our DFT code | r2scan | 500 | Fr12Pd20O1H2 | 76.910 | 4 | −317008.45208 |  | 0.303 | 0.2246 |
| Our DFT code | r2scan | 500 | Fr12Pd20O1H2 | 76.910 | 4 | −317008.98579 |  | 0.235 | 0.4762 |
| Our DFT code | r2scan | 500 | Fr12Pd20O1H2 | 76.910 | 11 | −317008.12019 |  | 0.184 | 0.1135 |
| Our DFT code | r2scan | 500 | Fr12Pd20 | 84.120 | 9 | −316407.53640 |  | 0.186 | 0.0410 |
| Our DFT code | r2scan | 500 | Fr12Pd20O1H2 | 76.910 | 11 | −317008.53752 |  | 0.245 | 0.0730 |
| Our DFT code | r2scan | 500 | Fr12Pd20O1H2 | 76.910 | 11 | −317009.01796 |  | 0.234 | 0.4886 |

Further known sources of error: the slab's atoms that were held still.
